# A search for the easiest hydrolysis for S2: SbWS4F

Its self-consistent runs, the preliminary ones and those for corrections included. Energies and band edges depend on the cutoff and k-points, and different programs and functionals share no zero
| Program | Functional | Cutoff (eV) | Cell | Å³/atom | k-points | Energy (eV) | Pressure (GPa) | Largest force (eV/Å) |
| --- | --- | --- | --- | --- | --- | --- | --- | --- |
| VASP | r2scan+rvv10 (spin) | 500 | Sb2F6 | 16.070 | 14 | −87.51771 |  | 0.1620 |
| VASP | r2scan+rvv10 | 600 | Sb2F6 | 15.511 | 12 | −87.50099 | 0.106 | 0.0139 |
| VASP | r2scan+rvv10 | 600 | Sb2F6 | 15.511 | 40 | −87.50166 | 0.017 | 0.0180 |
| VASP | r2scan+rvv10 (spin) | 500 | Sb8S12 | 25.811 | 8 | −302.90917 |  | 0.1099 |
| VASP | r2scan+rvv10 | 600 | Sb8S12 | 24.864 | 4 | −302.88709 | 0.018 | 0.0070 |
| VASP | r2scan+rvv10 | 600 | Sb8S12 | 24.864 | 15 | −302.95015 | 0.030 | 0.0532 |
| VASP | r2scan+rvv10 (spin) | 500 | W2S4 | 19.171 | 14 | −143.04155 |  | 0.0315 |
| VASP | r2scan+rvv10 | 600 | W2S4 | 18.110 | 10 | −143.10322 | 0.025 | 0.0097 |
| VASP | r2scan+rvv10 | 600 | W2S4 | 18.110 | 28 | −143.10229 | 0.127 | 0.0099 |
| VASP | r2scan+rvv10 | 600 | O1H2 | 650.000 | 1 | −15.06426 | −0.002 | 0.0012 |
| VASP | r2scan+rvv10 | 600 | O1H2 | 650.000 | 1 | −15.06427 | −0.002 | 0.0012 |
| VASP | r2scan+rvv10 | 600 | S1H2 | 650.000 | 1 | −14.82476 | −0.001 | 0.0001 |
| VASP | r2scan+rvv10 | 600 | S1H2 | 650.000 | 1 | −14.82476 | −0.001 | 0.0002 |
| VASP | r2scan+rvv10 (spin) | 500 | W8O24 | 13.453 | 10 | −637.95511 |  | 0.4422 |
| VASP | r2scan+rvv10 | 600 | W8O24 | 12.776 | 6 | −638.16616 | −0.119 | 0.0266 |
| VASP | r2scan+rvv10 | 600 | W8O24 | 12.776 | 26 | −638.22367 | −0.127 | 0.0668 |
| VASP | r2scan+rvv10 (spin) | 500 | W18O52 | 13.916 | 4 | −1419.09684 |  | 0.4831 |
| VASP | r2scan+rvv10 | 600 | W18O52 | 13.906 | 5 | −1419.32112 | 0.015 | 0.0392 |
| VASP | r2scan+rvv10 (spin) | 500 | W18O52 | 13.906 | 9 | −1419.05971 |  | 0.0936 |
| VASP | r2scan+rvv10 | 500 | W18O52 | 13.906 | 9 | −1419.05965 |  | 0.0892 |
| VASP | r2scan+rvv10 (spin) | 500 | W18O52 | 13.906 | 9 | −1419.05978 |  | 0.0904 |
| VASP | r2scan+rvv10 (spin) | 500 | W18O52 | 13.906 | 9 | −1419.05967 |  | 0.0896 |
| VASP | r2scan+rvv10 (spin) | 500 | W18O52 | 13.906 | 9 | −1419.05967 |  | 0.0887 |
| VASP | r2scan+rvv10 (spin) | 500 | W18O52 | 13.906 | 9 | −1419.05967 |  | 0.0893 |
| VASP | r2scan+rvv10 (spin) | 500 | W18O52 | 13.906 | 9 | −1419.05965 |  | 0.0889 |
| VASP | r2scan+rvv10 (spin) | 500 | W18O52 | 13.906 | 9 | −1419.05964 |  | 0.0887 |
| VASP | r2scan+rvv10 | 600 | W18O52 | 13.906 | 20 | −1419.27577 | 0.004 | 0.2958 |
| VASP | r2scan+rvv10 | 600 | W18O52 | 13.863 | 20 | −1419.35726 | 0.007 | 0.0356 |
| VASP | r2scan+rvv10 (spin) | 500 | Sb4S8 | 25.787 | 9 | −166.90517 |  | 0.1315 |
| VASP | r2scan+rvv10 | 600 | Sb4S8 | 23.854 | 7 | −167.01836 | −0.020 | 0.0215 |
| VASP | r2scan+rvv10 | 600 | Sb4S8 | 24.094 | 7 | −167.02868 | 0.018 | 0.0099 |
| VASP | r2scan+rvv10 | 600 | Sb4S8 | 24.094 | 25 | −167.04871 | 0.034 | 0.0494 |
| VASP | r2scan+rvv10 (spin) | 500 | W1S2 | 19.002 | 14 | −71.52361 |  | 0.0375 |
| VASP | r2scan+rvv10 | 600 | W1S2 | 18.151 | 10 | −71.54559 | −0.013 | 0.0080 |
| VASP | r2scan+rvv10 | 600 | W1S2 | 18.151 | 49 | −71.54742 | 0.073 | 0.0129 |
